# A search for the first reaction for F1-1: SrNb5Pt3

Its self-consistent runs, the preliminary ones and those for corrections included. Energies and band edges depend on the cutoff and k-points, and different programs and functionals share no zero
| Program | Functional | Cutoff (eV) | Cell | Å³/atom | k-points | Energy (eV) | Pressure (GPa) | Largest force (eV/Å) |
| --- | --- | --- | --- | --- | --- | --- | --- | --- |
| VASP | r2scan+rvv10 (spin) | 500 | Nb6Pt2 | 17.284 | 6 | −261.27326 |  | 0.0000 |
| VASP | r2scan+rvv10 | 600 | Nb6Pt2 | 17.170 | 8 | −261.38094 | 0.097 | 0.0000 |
| VASP | r2scan+rvv10 (spin) | 500 | Nb6Pt2 | 17.170 | 19 | −261.22755 |  | 0.0000 |
| VASP | r2scan+rvv10 | 500 | Nb6Pt2 | 17.170 | 19 | −261.22755 |  | 0.0000 |
| VASP | r2scan+rvv10 | 600 | Nb6Pt2 | 17.170 | 28 | −261.33000 | 0.019 | 0.0000 |
| VASP | r2scan+rvv10 (spin) | 500 | Nb1Pt1 | 16.239 | 24 | −78.33427 |  | 0.0000 |
| VASP | r2scan+rvv10 | 600 | Nb1Pt1 | 16.021 | 72 | −78.41189 | 0.165 | 0.0000 |
| VASP | r2scan+rvv10 (spin) | 500 | Nb1Pt1 | 16.021 | 126 | −78.39079 |  | 0.0000 |
| VASP | r2scan+rvv10 | 500 | Nb1Pt1 | 16.021 | 126 | −78.39079 |  | 0.0000 |
| VASP | r2scan+rvv10 | 600 | Nb1Pt1 | 16.021 | 312 | −78.41204 | 0.309 | 0.0000 |
| VASP | r2scan+rvv10 (spin) | 500 | Sr9Pt6 | 29.553 | 4 | −493.88425 |  | 0.1117 |
| VASP | r2scan+rvv10 | 600 | Sr9Pt6 | 29.251 | 6 | −494.07357 | −0.004 | 0.0095 |
| VASP | r2scan+rvv10 (spin) | 500 | Sr9Pt6 | 29.251 | 14 | −494.00170 |  | 0.0333 |
| VASP | r2scan+rvv10 | 500 | Sr9Pt6 | 29.251 | 14 | −494.00170 |  | 0.0327 |
| VASP | r2scan+rvv10 | 600 | Sr9Pt6 | 29.251 | 23 | −494.04444 | −0.077 | 0.0365 |
| VASP | r2scan+rvv10 (spin) | 500 | Sr4Al2Pt4 | 23.810 | 8 | −305.02350 |  | 0.0974 |
| VASP | r2scan+rvv10 | 600 | Sr4Al2Pt4 | 23.441 | 13 | −305.33501 | −0.016 | 0.0129 |
| VASP | r2scan+rvv10 (spin) | 500 | Sr4Al2Pt4 | 23.441 | 39 | −305.25480 |  | 0.0371 |
| VASP | r2scan+rvv10 | 500 | Sr4Al2Pt4 | 23.441 | 39 | −305.25481 |  | 0.0368 |
| VASP | r2scan+rvv10 | 600 | Sr4Al2Pt4 | 23.441 | 60 | −305.29484 | −0.015 | 0.0314 |
| VASP | r2scan+rvv10 (spin) | 500 | Nb20Pt10 | 17.043 | 6 | −1045.01564 |  | 0.1925 |
| VASP | r2scan+rvv10 | 600 | Nb20Pt10 | 16.871 | 8 | −1045.37126 | −0.034 | 0.0047 |
| VASP | r2scan+rvv10 (spin) | 500 | Nb20Pt10 | 16.871 | 12 | −1044.99186 |  | 0.0403 |
| VASP | r2scan+rvv10 | 500 | Nb20Pt10 | 16.871 | 12 | −1044.99196 |  | 0.0407 |
| VASP | r2scan+rvv10 | 600 | Nb20Pt10 | 16.871 | 18 | −1045.25847 | 0.081 | 0.0257 |
